# HSE06 under pressure for S12: Sr4Cu8Si5Se3O24

Its self-consistent runs, the preliminary ones and those for corrections included. Energies and band edges depend on the cutoff and k-points, and different programs and functionals share no zero. A gap that is reported also takes in k-points off these meshes
| Program | Functional | Cutoff (eV) | Cell | Å³/atom | k-points | Energy (eV) | Band edges on its mesh (eV) | Pressure (GPa) | Largest force (eV/Å) |
| --- | --- | --- | --- | --- | --- | --- | --- | --- | --- |
| Our DFT code | r2scan+rvv10 | 500 | Sr4Cu8Si5Se3O24 | 13.552 | 38 | −100541.04667 | 8.4244 10.3668 | −0.061 | 0.0006 |
| Our DFT code | r2scan+rvv10 | 500 | Sr4Cu8Si5Se3O24 | 13.688 | 38 | −100541.03063 | 8.2857 10.2399 | −0.550 | 0.0010 |
| Our DFT code | r2scan+rvv10 | 500 | Sr4Cu8Si5Se3O24 | 13.688 | 38 | −100541.02284 | 8.2874 10.2350 | −0.735 | 0.0006 |
| Our DFT code | r2scan+rvv10 | 500 | Sr4Cu8Si5Se3O24 | 13.688 | 38 | −100541.02927 | 8.2639 10.2335 | −0.640 | 0.0021 |
| Our DFT code | r2scan+rvv10 | 500 | Sr4Cu8Si5Se3O24 | 13.552 | 38 | −100541.03461 | 8.4584 10.3664 | −0.223 | 0.0021 |
| Our DFT code | r2scan+rvv10 | 500 | Sr4Cu8Si5Se3O24 | 13.552 | 38 | −100541.03740 | 8.4157 10.3552 | −0.067 | 0.0015 |
| Our DFT code | r2scan+rvv10 | 500 | Sr4Cu8Si5Se3O24 | 13.552 | 38 | −100541.03759 | 8.4224 10.3715 | −0.087 | 0.0017 |
| Our DFT code | r2scan+rvv10 | 500 | Sr4Cu8Si5Se3O24 | 13.284 | 38 | −100541.01011 | 8.7369 10.6306 | 1.075 | 0.0011 |
| Our DFT code | r2scan+rvv10 | 500 | Sr4Cu8Si5Se3O24 | 13.826 | 38 | −100541.00440 | 8.1194 10.1087 | −1.040 | 0.0008 |
| Our DFT code | r2scan+rvv10 | 500 | Sr4Cu8Si5Se3O24 | 13.284 | 38 | −100541.01012 | 8.7378 10.6307 | 1.075 | 0.0011 |
| Our DFT code | r2scan+rvv10 | 500 | Sr4Cu8Si5Se3O24 | 13.826 | 38 | −100541.00440 | 8.1186 10.1086 | −1.042 | 0.0008 |
| Our DFT code | hse06 | 500 | Sr4Cu8Si5Se3O24 | 13.552 | 6 | −100407.25587 | 7.5525 10.8029 |  |  |
| Our DFT code | r2scan+rvv10 | 500 | Sr4Cu8Si5Se3O24 | 13.284 | 10 | −100541.01021 | 8.7267 10.6572 |  |  |
| Our DFT code | r2scan+rvv10 | 500 | Sr4Cu8Si5Se3O24 | 13.552 | 10 | −100541.04673 | 8.4133 10.3972 |  |  |
| Our DFT code | r2scan+rvv10 | 500 | Sr4Cu8Si5Se3O24 | 13.826 | 10 | −100541.00451 | 8.1073 10.1427 |  |  |
| Our DFT code | hse06 | 500 | Sr4Cu8Si5Se3O24 | 13.284 | 6 | −100407.03347 | 7.8562 11.0730 |  |  |
| Our DFT code | hse06 | 500 | Sr4Cu8Si5Se3O24 | 13.552 | 6 | −100407.27364 | 7.5472 10.8169 |  |  |
| Our DFT code | hse06 | 500 | Sr4Cu8Si5Se3O24 | 13.826 | 6 | −100407.43557 | 7.2459 10.5634 |  |  |
